# Excerpts of the magnetic runs: In2Ni3Si3 (part 4 of 5)

These runs are our DFT code's, and start from VASP's structure. Unless another functional is named they are based on r²SCAN, with a Hubbard U where the polymorph has one.

The nominal charges in In2Ni3Si3 are In +3, Ni +2 and Si -4.



Our DFT code, the lowest of the runs with spin–orbit coupling, polymorph S5. Fully relativistic potentials give this energy a zero of its own.
  R²SCAN+U gives a shell that isn't half full too little orbital moment, in an f shell by several times, so its orbital and total
  moments here are unreliable
Magnetization: |M| = 0.0000 μB,  M = (+0.0000, +0.0000, +0.0000) μB
E sigma→0 (E₀):  -122558.750478 eV
--- Hubbard shell moments (per corrected site; Tr N in electrons; μ in μ_B) ---
  shell 0 (Ni): Tr N=9.1980  μ_S=(-0.0003, +0.0022, +0.0002)  μ_L=(+0.0006, +0.0000, -0.0001)  μ=(+0.0002, +0.0023, +0.0000)
  shell 1 (Ni): Tr N=9.1980  μ_S=(-0.0003, +0.0022, +0.0002)  μ_L=(+0.0005, +0.0000, -0.0001)  μ=(+0.0002, +0.0022, +0.0000)
  shell 2 (Ni): Tr N=9.1836  μ_S=(-0.0001, +0.0285, +0.0002)  μ_L=(-0.0002, +0.0011, +0.0006)  μ=(-0.0003, +0.0296, +0.0007)
  shell 3 (Ni): Tr N=9.2005  μ_S=(-0.0001, +0.0123, -0.0000)  μ_L=(+0.0000, +0.0011, +0.0003)  μ=(-0.0001, +0.0135, +0.0003)
  shell 4 (Ni): Tr N=9.2582  μ_S=(+0.0000, -0.0072, +0.0001)  μ_L=(-0.0011, -0.0013, -0.0000)  μ=(-0.0010, -0.0086, +0.0001)
  (the other shells' lines are left out)

On the structure relaxed in HSE06+D4, polymorph S5 (32 atoms, P-1, 14.803 Å³ an atom). The gaps are between the points of a coarse k-mesh, and so are upper limits
method and order        E (eV)         gap (eV)  net moment (μB)  moments (μB)
HSE06+D4, lowest order  -122525.27131  0.0       0.0              Ni |m| 0.00 to 0.00
runs in which some moments turned over or changed size, to under a third, and which so ended in another state than they started in: that relaxation

Our DFT code, HSE06+D4, polymorph S5: the lowest order once more, with slower mixing, since none of the final hybrid runs ended in it. It is on the structure that r²SCAN+U+D4 relaxed, at 500 eV and on a 3×2×1 k-mesh
Crystal: 32 atoms, lattice volume = 567.595 Å³
Magnetization: 0.3333 μB (184.1667 up, 183.8333 down)
Absolute magnetization: 11.3143 μB (∫|ρ↑−ρ↓|, with the PAW one-centre terms)
E sigma→0 (E₀):  -122514.883004 eV
gap on that mesh (eV): 0.000
element  moment in r²SCAN+U (μB)  in HSE06 (μB)
Ni       +0.99                    +0.72
Ni       +0.99                    +0.72
Ni       +0.96                    +0.63
Ni       +0.97                    +0.85
Ni       -0.97                    -0.85
Ni       -0.97                    -0.85
Ni       -0.99                    -0.71
Ni       -0.99                    -0.71
Ni       -0.96                    -0.63
Ni       -0.97                    -0.84
Ni       +0.97                    +0.86
Ni       +0.97                    +0.86

Starting structure, polymorph S7, from a relaxation in r²SCAN+rVV10 that didn't meet its tolerances
atoms  volume (Å³ an atom)
32     15.312

Our DFT code, linear response in r²SCAN+U, polymorph S7, in a first state, with U in = Ni 4.0 eV, cell repeated 2×1×1
Crystal: 64 atoms, lattice volume = 979.970 Å³
Ni (atom 12 and its equivalents): n₀ = 9.0125, χ₀ = -0.3122 eV⁻¹, χ = -0.0720 eV⁻¹, U = 10.694 eV
Ni (atom 14 and its equivalents): n₀ = 9.0101, χ₀ = -0.2862 eV⁻¹, χ = -0.0715 eV⁻¹, U = 10.486 eV
Ni (atom 15 and its equivalents): n₀ = 9.0130, χ₀ = -0.3290 eV⁻¹, χ = -0.0755 eV⁻¹, U = 10.207 eV
Ni (atom 16 and its equivalents): n₀ = 9.0615, χ₀ = -0.3132 eV⁻¹, χ = -0.0733 eV⁻¹, U = 10.455 eV
Ni (atom 18 and its equivalents): n₀ = 9.0110, χ₀ = -0.3152 eV⁻¹, χ = -0.0727 eV⁻¹, U = 10.576 eV
Ni (atom 22 and its equivalents): n₀ = 9.0468, χ₀ = -0.3377 eV⁻¹, χ = -0.0758 eV⁻¹, U = 10.233 eV

Our DFT code, linear response in r²SCAN+U, polymorph S7, in the lowest state of an earlier search, with U in = Ni 10.44 eV, cell repeated 2×1×1
Crystal: 64 atoms, lattice volume = 979.970 Å³
Ni (atom 12 and its equivalents): n₀ = 8.7953, χ₀ = -0.1104 eV⁻¹, χ = -0.0551 eV⁻¹, U = 9.103 eV
Ni (atom 13 and its equivalents): n₀ = 8.7953, χ₀ = -0.1104 eV⁻¹, χ = -0.0551 eV⁻¹, U = 9.093 eV
Ni (atom 14 and its equivalents): n₀ = 8.8486, χ₀ = -0.1377 eV⁻¹, χ = -0.0638 eV⁻¹, U = 8.422 eV
Ni (atom 15 and its equivalents): n₀ = 8.7928, χ₀ = -0.0991 eV⁻¹, χ = -0.0514 eV⁻¹, U = 9.389 eV
Ni (atom 16 and its equivalents): n₀ = 8.7785, χ₀ = -0.0780 eV⁻¹, χ = -0.0425 eV⁻¹, U = 10.732 eV
Ni (atom 17 and its equivalents): n₀ = 8.7785, χ₀ = -0.0780 eV⁻¹, χ = -0.0424 eV⁻¹, U = 10.769 eV
Ni (atom 18 and its equivalents): n₀ = 8.8132, χ₀ = -0.1227 eV⁻¹, χ = -0.0586 eV⁻¹, U = 8.914 eV
Ni (atom 19 and its equivalents): n₀ = 8.8132, χ₀ = -0.1227 eV⁻¹, χ = -0.0586 eV⁻¹, U = 8.915 eV
(the other sites' lines are left out, though they count in each element's mean)

Our DFT code, linear response in r²SCAN+U, polymorph S7, in the lowest state of the search below, with U in = Ni 9.66 eV, cell repeated 2×1×1
Crystal: 64 atoms, lattice volume = 979.970 Å³
Ni (atom 12 and its equivalents): n₀ = 9.1733, χ₀ = -0.2075 eV⁻¹, χ = -0.0593 eV⁻¹, U = 12.056 eV
Ni (atom 13 and its equivalents): n₀ = 9.1733, χ₀ = -0.2075 eV⁻¹, χ = -0.0593 eV⁻¹, U = 12.056 eV
Ni (atom 14 and its equivalents): n₀ = 9.1564, χ₀ = -0.1958 eV⁻¹, χ = -0.0591 eV⁻¹, U = 11.816 eV
Ni (atom 15 and its equivalents): n₀ = 8.7398, χ₀ = -0.0932 eV⁻¹, χ = -0.0457 eV⁻¹, U = 11.144 eV
Ni (atom 16 and its equivalents): n₀ = 8.7253, χ₀ = -0.0739 eV⁻¹, χ = -0.0373 eV⁻¹, U = 13.303 eV
Ni (atom 17 and its equivalents): n₀ = 8.7253, χ₀ = -0.0739 eV⁻¹, χ = -0.0373 eV⁻¹, U = 13.303 eV
Ni (atom 18 and its equivalents): n₀ = 9.1718, χ₀ = -0.2115 eV⁻¹, χ = -0.0595 eV⁻¹, U = 12.076 eV
Ni (atom 19 and its equivalents): n₀ = 9.1718, χ₀ = -0.2115 eV⁻¹, χ = -0.0595 eV⁻¹, U = 12.077 eV
(the other sites' lines are left out, though they count in each element's mean)



Occupation-matrix control in r²SCAN+U, polymorph S7, Ni with 8 electrons on six of the cell's twelve Ni ions, over which the whole cell's energy is shared, while the others start as they last ended: 12 of 12 starts converged, and the lowest 12 end within 1 meV an ion of each other
above lowest (eV an ion)  gap (eV)  moments (μB)
0.0000                    0.00      Ni |m| 0.00 to 0.95

Occupation-matrix control in r²SCAN+U, polymorph S7, Ni with 9 electrons on six of the cell's twelve Ni ions, over which the whole cell's energy is shared, while the others start as they last ended: 5 of 5 starts converged (the shell has 5 high-spin fillings), and the lowest 5 are listed
start                                  above lowest (eV an ion)  gap (eV)  moments (μB)
↑ z2 xz yz x2-y2 xy, ↓ z2 yz x2-y2 xy  0.0000                    0.00      Ni |m| 0.00 to 0.95
↑ z2 xz yz x2-y2 xy, ↓ z2 xz x2-y2 xy  0.0030                    0.00      Ni |m| 0.01 to 0.96
↑ z2 xz yz x2-y2 xy, ↓ xz yz x2-y2 xy  0.0030                    0.00      Ni |m| 0.01 to 0.96
↑ z2 xz yz x2-y2 xy, ↓ z2 xz yz xy     0.0030                    0.00      Ni |m| 0.01 to 0.96
↑ z2 xz yz x2-y2 xy, ↓ z2 xz yz x2-y2  0.0079                    0.00      Ni |m| 0.01 to 0.95

Our DFT code, U-ramping in r²SCAN+U, polymorph S7 (some columns)
ramp step   1: up U = 0.0000 eV  F+E_penalty+E_count = -122716.50931619 eV  (n_scf = 31, accepted)
ramp step   2: up U = 0.2500 eV  F+E_penalty+E_count = -122715.07663605 eV  (n_scf = 16, accepted)
ramp step   3: up U = 0.5000 eV  F+E_penalty+E_count = -122713.65251072 eV  (n_scf = 16, accepted)
ramp step   4: up U = 1.0000 eV  F+E_penalty+E_count = -122710.82986512 eV  (n_scf = 17, accepted)
ramp step   5: up U = 1.5000 eV  F+E_penalty+E_count = -122708.04125254 eV  (n_scf = 16, accepted)
ramp step   6: up U = 2.2500 eV  F+E_penalty+E_count = -122703.92183967 eV  (n_scf = 17, accepted)
ramp step   7: up U = 3.0000 eV  F+E_penalty+E_count = -122699.87817976 eV  (n_scf = 17, accepted)
ramp step   8: up U = 3.7500 eV  F+E_penalty+E_count = -122695.90972838 eV  (n_scf = 16, accepted)
ramp step   9: up U = 4.5000 eV  F+E_penalty+E_count = -122692.01591137 eV  (n_scf = 17, accepted)
ramp step  10: up U = 5.2500 eV  F+E_penalty+E_count = -122688.19612740 eV  (n_scf = 16, accepted)
ramp step  11: up U = 6.0000 eV  F+E_penalty+E_count = -122684.44974810 eV  (n_scf = 16, accepted)
ramp step  12: up U = 6.7500 eV  F+E_penalty+E_count = -122680.77611821 eV  (n_scf = 16, accepted)
ramp step  13: up U = 7.5000 eV  F+E_penalty+E_count = -122677.17455643 eV  (n_scf = 16, accepted)
ramp step  14: up U = 8.2500 eV  F+E_penalty+E_count = -122673.64435692 eV  (n_scf = 17, accepted)
(the later steps, up to the full U, are left out; the next table has where the ramp ended)

The routes to the ground state at that U, polymorph S7. Each is named for its start, which the run is free to leave. The fillings tried have the nominal charge's count of electrons, or one within an electron of it. Where none of them beat the state that the search began with, an element's lowest filling is that state's
route                          E (eV)         gap (eV)  moments (μB)
lowest of all                  -122667.87924  0.0       Ni |m| 0.00 to 0.95
each element's lowest filling  -122667.87924  0.0       Ni |m| 0.00 to 0.95
Our code's search              -122667.19271  0.0       Ni |m| 0.00 to 0.01
U-ramping                      -122667.19187  0.0       Ni |m| 0.00 to 0.00

Unlike fillings after relaxation of the cell and atoms in r²SCAN+U+D4, polymorph S7. The spin orders are calculated on filling 2
state                      atoms  volume (Å³ an atom)  space group  E (eV)         gap (eV)  moments (μB)
filling 1 (stopped short)  32     16.179               P-1          -122674.50384  0.0       Ni |m| 0.00 to 0.97
filling 2 (stopped short)  32     16.234               P-1          -122674.94868  0.0       Ni |m| 0.01 to 0.98

The primitive cell to which the supercells and wavevectors below refer, and its spins, polymorph S7
a =   3.8063   0.0184  -0.1142  (Å; length 3.808)
b =   0.0216   4.7533  -0.0031  (Å; length 4.753)
c =   1.0613  -2.2156  28.6833  (Å; length 28.788)
element  fractional position   moment (μB)
Ni       0.5059 0.4982 0.2498  +0.93
Ni       0.0009 0.0480 0.8683  +0.98
Ni       0.9999 0.9527 0.1315  +0.98
Ni       0.4946 0.5025 0.7500  +0.93
Ni       0.0062 0.0430 0.3681  +0.98
Ni       0.9947 0.9577 0.6318  +0.98


The order that is called the lowest from here on, polymorph S7
uudddudduuud in 100/011/002
By total energy a primitive cell, a run in another supercell lies below it, because the two supercells' parallel starts differ by more than its lead over that run. That can come from their k-meshes, or from a parallel start trapped in a higher state, which would flatter its supercell's orders, so this order may not be the lowest.

Orders of polymorph S7 that are left out of that ranking and of the fit
supercell    spins         above parallel (meV a primitive cell)  why
110/020/001  uudddudduuud  -79.824                                A shell's filling changed, in it or in its cell's parallel start.
200/010/001  udududdududu  -109.547                               A shell's filling changed, in it or in its cell's parallel start.
200/010/001  udduddduuduu  -106.701                               A shell's filling changed, in it or in its cell's parallel start.
110/020/001  uuuudddddduu  -73.580                                A shell's filling changed, in it or in its cell's parallel start.
200/010/001  ududdududuud  -110.241                               A shell's filling changed, in it or in its cell's parallel start.
200/010/001  uudduddduudu  -108.660                               A shell's filling changed, in it or in its cell's parallel start.
200/010/001  uuuuuudddddd  -108.775                               A shell's filling changed, in it or in its cell's parallel start.
110/020/001  udduuuduuddd  -74.124                                A shell's filling changed, in it or in its cell's parallel start.
200/010/001  uudddudduuud  -108.351                               A shell's filling changed, in it or in its cell's parallel start.
200/010/001  uuuudddddduu  -108.025                               A shell's filling changed, in it or in its cell's parallel start.
200/010/001  udduuuduuddd  -107.987                               A shell's filling changed, in it or in its cell's parallel start.
110/020/001  ududdududuud  -80.645                                A shell's filling changed, in it or in its cell's parallel start.
110/020/001  uudduddduudu  -80.129                                A shell's filling changed, in it or in its cell's parallel start.
101/011/002  uuuuuudddddd  -72.886                                A shell's filling changed, in it or in its cell's parallel start.
101/011/002  uudddudduuud  -72.131                                A shell's filling changed, in it or in its cell's parallel start.
101/010/002  uuuuuudddddd  -122.877                               A shell's filling changed, in it or in its cell's parallel start.
101/010/002  uudddudduuud  -120.072                               A shell's filling changed, in it or in its cell's parallel start.
101/010/002  uudduddduudu  -121.636                               A shell's filling changed, in it or in its cell's parallel start.
101/010/002  uuuudddddduu  -121.446                               A shell's filling changed, in it or in its cell's parallel start.
101/011/002  uuuudddddduu  -73.037                                A shell's filling changed, in it or in its cell's parallel start.







The lowest order after its own relaxation in r²SCAN+U+D4, polymorph S7. A supercell has its own k-mesh, so this energy doesn't compare with the primitive cell's
state         atoms  volume (Å³ an atom)  space group  E (eV)         gap (eV)  moments (μB)
lowest order  64     16.181               P-1          -245349.61746  0.0       Ni |m| 0.00 to 0.98


Our DFT code, the lowest of the runs with spin–orbit coupling, polymorph S7. Fully relativistic potentials give this energy a zero of its own.
  R²SCAN+U gives a shell that isn't half full too little orbital moment, in an f shell by several times, so its orbital and total
  moments here are unreliable
Magnetization: |M| = 0.0062 μB,  M = (+0.0016, +0.0035, +0.0048) μB
E sigma→0 (E₀):  -245134.468877 eV
--- Hubbard shell moments (per corrected site; Tr N in electrons; μ in μ_B) ---
  shell 0 (Ni): Tr N=9.1657  μ_S=(+0.0000, +0.0000, +0.0001)  μ_L=(+0.0000, +0.0000, +0.0000)  μ=(+0.0000, +0.0000, +0.0001)
  shell 1 (Ni): Tr N=9.1657  μ_S=(+0.0000, +0.0000, +0.0000)  μ_L=(-0.0000, +0.0000, +0.0000)  μ=(+0.0000, +0.0000, +0.0001)
  shell 2 (Ni): Tr N=9.1412  μ_S=(+0.0000, +0.0000, +0.0000)  μ_L=(+0.0000, +0.0000, +0.0000)  μ=(+0.0000, +0.0000, +0.0000)
  shell 3 (Ni): Tr N=9.1641  μ_S=(-0.0000, -0.0000, -0.0000)  μ_L=(-0.0000, -0.0000, +0.0000)  μ=(-0.0000, -0.0000, -0.0000)
  shell 4 (Ni): Tr N=9.2246  μ_S=(+0.0000, +0.0000, +0.0000)  μ_L=(+0.0000, +0.0000, +0.0000)  μ=(+0.0000, +0.0000, +0.0001)
  (the other shells' lines are left out)



On the structure relaxed in HSE06+D4, polymorph S7 (64 atoms, P-1, 14.881 Å³ an atom). The gaps are between the points of a coarse k-mesh, and so are upper limits
method and order        E (eV)         gap (eV)  net moment (μB)  moments (μB)
HSE06+D4, lowest order  -245050.93465  0.0       0.0              Ni |m| 0.00 to 0.00
runs in which some moments turned over or changed size, to under a third, and which so ended in another state than they started in: that relaxation

Our DFT code, HSE06+D4, polymorph S7: the lowest order once more, with slower mixing, since none of the final hybrid runs ended in it. It is on the structure that r²SCAN+U+D4 relaxed, at 500 eV and on a 3×2×1 k-mesh
Crystal: 64 atoms, lattice volume = 1035.591 Å³
Magnetization: 0.0000 μB (368.0000 up, 368.0000 down)
Absolute magnetization: 0.4831 μB (∫|ρ↑−ρ↓|, with the PAW one-centre terms)
E sigma→0 (E₀):  -245045.428634 eV
gap on that mesh (eV): 0.000
element  moment in r²SCAN+U (μB)  in HSE06 (μB)
Ni       +0.94                    +0.03
Ni       +0.98                    -0.00
Ni       -0.98                    -0.00
Ni       -0.93                    -0.02
Ni       -0.97                    -0.00
Ni       +0.98                    +0.00
Ni       -0.93                    -0.03
Ni       -0.98                    +0.00
Ni       +0.98                    -0.00
Ni       +0.94                    +0.02
Ni       +0.98                    +0.00
Ni       -0.97                    -0.00
runs in which some moments turned over or changed size, to under a third, and which so ended in another state than they started in: this one

Starting structure, polymorph S8, from a relaxation in r²SCAN+rVV10 that didn't meet its tolerances
atoms  volume (Å³ an atom)
32     15.151

Our DFT code, linear response in r²SCAN+U, polymorph S8, in a first state, with U in = Ni 4.0 eV, cell repeated 2×1×1
Crystal: 64 atoms, lattice volume = 969.632 Å³
Ni (atom 12 and its equivalents): n₀ = 9.0168, χ₀ = -0.3194 eV⁻¹, χ = -0.0736 eV⁻¹, U = 10.467 eV
Ni (atom 13 and its equivalents): n₀ = 9.0123, χ₀ = -0.3181 eV⁻¹, χ = -0.0718 eV⁻¹, U = 10.787 eV
Ni (atom 14 and its equivalents): n₀ = 9.0152, χ₀ = -0.3089 eV⁻¹, χ = -0.0733 eV⁻¹, U = 10.400 eV
Ni (atom 15 and its equivalents): n₀ = 9.0167, χ₀ = -0.3097 eV⁻¹, χ = -0.0729 eV⁻¹, U = 10.493 eV
Ni (atom 16 and its equivalents): n₀ = 9.0514, χ₀ = -0.3181 eV⁻¹, χ = -0.0736 eV⁻¹, U = 10.443 eV
Ni (atom 17 and its equivalents): n₀ = 9.0450, χ₀ = -0.3547 eV⁻¹, χ = -0.0760 eV⁻¹, U = 10.347 eV
Ni (atom 18 and its equivalents): n₀ = 9.0102, χ₀ = -0.3161 eV⁻¹, χ = -0.0722 eV⁻¹, U = 10.684 eV
Ni (atom 19 and its equivalents): n₀ = 9.0108, χ₀ = -0.3241 eV⁻¹, χ = -0.0725 eV⁻¹, U = 10.701 eV
(the other sites' lines are left out, though they count in each element's mean)

Our DFT code, linear response in r²SCAN+U, polymorph S8, in the lowest state of the search below, with U in = Ni 10.49 eV, cell repeated 2×1×1
Crystal: 64 atoms, lattice volume = 969.632 Å³
Ni (atom 12 and its equivalents): n₀ = 8.7292, χ₀ = -0.0802 eV⁻¹, χ = -0.0421 eV⁻¹, U = 11.301 eV
Ni (atom 13 and its equivalents): n₀ = 8.7977, χ₀ = -0.1123 eV⁻¹, χ = -0.0540 eV⁻¹, U = 9.624 eV
Ni (atom 14 and its equivalents): n₀ = 8.8170, χ₀ = -0.1149 eV⁻¹, χ = -0.0571 eV⁻¹, U = 8.817 eV
Ni (atom 15 and its equivalents): n₀ = 8.8114, χ₀ = -0.1166 eV⁻¹, χ = -0.0578 eV⁻¹, U = 8.736 eV
Ni (atom 16 and its equivalents): n₀ = 8.7488, χ₀ = -0.0668 eV⁻¹, χ = -0.0356 eV⁻¹, U = 13.093 eV
Ni (atom 17 and its equivalents): n₀ = 8.7448, χ₀ = -0.0697 eV⁻¹, χ = -0.0374 eV⁻¹, U = 12.393 eV
Ni (atom 18 and its equivalents): n₀ = 8.7810, χ₀ = -0.1099 eV⁻¹, χ = -0.0534 eV⁻¹, U = 9.644 eV
Ni (atom 19 and its equivalents): n₀ = 8.8328, χ₀ = -0.1330 eV⁻¹, χ = -0.0621 eV⁻¹, U = 8.595 eV
(the other sites' lines are left out, though they count in each element's mean)



Occupation-matrix control in r²SCAN+U, polymorph S8, Ni with 9 electrons on eleven of the cell's twelve Ni ions, over which the whole cell's energy is shared, while the others start as they last ended: 5 of 5 starts converged (the shell has 5 high-spin fillings), and the lowest 5 are listed. Heights are counted from the state that the search began with, which lies below them all
start                                  above lowest (eV an ion)  gap (eV)  moments (μB)
↑ z2 xz yz x2-y2 xy, ↓ z2 yz x2-y2 xy  0.0004                    0.00      Si |m| 0.01 to 0.10 Ni |m| 0.02 to 0.95
↑ z2 xz yz x2-y2 xy, ↓ z2 xz x2-y2 xy  0.0008                    0.00      Si |m| 0.02 to 0.11 Ni |m| 0.02 to 0.95
↑ z2 xz yz x2-y2 xy, ↓ z2 xz yz x2-y2  0.0009                    0.00      Si |m| 0.00 to 0.11 Ni |m| 0.06 to 0.96
↑ z2 xz yz x2-y2 xy, ↓ xz yz x2-y2 xy  0.0012                    0.00      Ni |m| 0.06 to 0.96
↑ z2 xz yz x2-y2 xy, ↓ z2 xz yz xy     0.0036                    0.00      Si |m| 0.01 to 0.13 Ni |m| 0.05 to 0.95

Occupation-matrix control in r²SCAN+U, polymorph S8, Ni with 8 electrons on one of the cell's twelve Ni ions, over which the whole cell's energy is shared, while the others start as they last ended: 12 of 12 starts converged (the shell has 10 high-spin fillings), and the lowest 10 are listed
start                               above lowest (eV an ion)  gap (eV)  moments (μB)
↑ z2 xz yz x2-y2 xy, ↓ z2 xz yz     0.0000                    0.00      Si |m| 0.01 to 0.11 Ni |m| 0.03 to 0.96
↑ z2 xz yz x2-y2 xy, ↓ z2 yz x2-y2  0.0001                    0.00      Si |m| 0.01 to 0.11 Ni |m| 0.03 to 0.96
↑ z2 xz yz x2-y2 xy, ↓ xz yz x2-y2  0.0001                    0.00      Si |m| 0.01 to 0.11 Ni |m| 0.03 to 0.96
↑ z2 xz yz x2-y2 xy, ↓ xz x2-y2 xy  0.0001                    0.00      Si |m| 0.01 to 0.11 Ni |m| 0.03 to 0.96
↑ z2 xz yz x2-y2, ↓ z2 xz yz x2-y2  0.0002                    0.00      Si |m| 0.01 to 0.11 Ni |m| 0.03 to 0.96
↑ z2 xz yz x2-y2 xy, ↓ z2 xz xy     0.0003                    0.00      Si |m| 0.01 to 0.11 Ni |m| 0.03 to 0.96
↑ z2 yz x2-y2 xy, ↓ z2 yz x2-y2 xy  0.0003                    0.00      Si |m| 0.01 to 0.11 Ni |m| 0.03 to 0.96
↑ z2 xz yz x2-y2 xy, ↓ z2 x2-y2 xy  0.0005                    0.00      Si |m| 0.01 to 0.11 Ni |m| 0.03 to 0.96
↑ z2 xz yz x2-y2 xy, ↓ z2 xz x2-y2  0.1314                    0.00      Si |m| 0.02 to 0.13 Ni |m| 0.73 to 0.95
↑ z2 xz yz x2-y2 xy, ↓ yz x2-y2 xy  0.1410                    0.00      Si |m| 0.00 to 0.13 Ni |m| 0.74 to 0.95

Our DFT code, U-ramping in r²SCAN+U, polymorph S8 (some columns)
ramp step   1: up U = 0.0000 eV  F+E_penalty+E_count = -122716.07310092 eV  (n_scf = 32, accepted)
ramp step   2: up U = 0.2500 eV  F+E_penalty+E_count = -122714.63908487 eV  (n_scf = 17, accepted)
ramp step   3: up U = 0.5000 eV  F+E_penalty+E_count = -122713.21369150 eV  (n_scf = 17, accepted)
ramp step   4: up U = 1.0000 eV  F+E_penalty+E_count = -122710.38870854 eV  (n_scf = 18, accepted)
ramp step   5: up U = 1.5000 eV  F+E_penalty+E_count = -122707.59801847 eV  (n_scf = 18, accepted)
ramp step   6: up U = 2.2500 eV  F+E_penalty+E_count = -122703.47597140 eV  (n_scf = 21, accepted)
ramp step   7: up U = 3.0000 eV  F+E_penalty+E_count = -122699.43025683 eV  (n_scf = 20, accepted)
ramp step   8: up U = 3.7500 eV  F+E_penalty+E_count = -122695.46033449 eV  (n_scf = 20, accepted)
ramp step   9: up U = 4.5000 eV  F+E_penalty+E_count = -122691.56563287 eV  (n_scf = 20, accepted)
ramp step  10: up U = 5.2500 eV  F+E_penalty+E_count = -122687.74555033 eV  (n_scf = 20, accepted)
ramp step  11: up U = 6.0000 eV  F+E_penalty+E_count = -122683.99945576 eV  (n_scf = 19, accepted)
ramp step  12: up U = 6.7500 eV  F+E_penalty+E_count = -122680.32668927 eV  (n_scf = 19, accepted)
ramp step  13: up U = 7.5000 eV  F+E_penalty+E_count = -122676.72656337 eV  (n_scf = 19, accepted)
ramp step  14: up U = 8.2500 eV  F+E_penalty+E_count = -122673.19836433 eV  (n_scf = 19, accepted)
(the later steps, up to the full U, are left out; the next table has where the ramp ended)

The routes to the ground state at that U, polymorph S8. Each is named for its start, which the run is free to leave. The fillings tried have the nominal charge's count of electrons, or one within an electron of it. Where none of them beat the state that the search began with, an element's lowest filling is that state's
route                          E (eV)         gap (eV)  moments (μB)
lowest of all                  -122663.98049  0.0       Si |m| 0.01 to 0.11 Ni |m| 0.03 to 0.96
each element's lowest filling  -122663.98039  0.0       Si |m| 0.01 to 0.11 Ni |m| 0.03 to 0.96
Our code's search              -122663.07508  0.0       Ni |m| 0.00 to 0.00
U-ramping                      -122663.07508  0.0       Ni |m| 0.00 to 0.00

Unlike fillings after relaxation of the cell and atoms in r²SCAN+U+D4, polymorph S8. The spin orders are calculated on filling 3
state                      atoms  volume (Å³ an atom)  space group  E (eV)         gap (eV)  moments (μB)
filling 1                  32     17.917               P1           -122676.34759  0.0       Ni |m| 0.01 to 0.98
filling 2 (stopped short)  32     18.024               P1           -122676.44793  0.0       Ni |m| 0.01 to 0.98
filling 3                  32     18.224               P1           -122676.97201  0.0       Ni |m| 0.96 to 0.99

The same in HSE06+D4, polymorph S8
state      E (eV)         gap (eV)  moments (μB)
filling 3  -122512.58063  0.0       Ni |m| 0.12 to 0.97
filling 1  -122514.56455  0.0       Ni |m| 0.00 to 0.95

The primitive cell to which the supercells and wavevectors below refer, and its spins, polymorph S8
a =   3.9733  -0.0126  -0.2200  (Å; length 3.979)
b =  -0.0306   4.7396   0.1303  (Å; length 4.742)
c =  -2.8475  -0.5710  31.1086  (Å; length 31.244)
element  fractional position   moment (μB)
Ni       0.5888 0.5756 0.6290  +0.97
Ni       0.0102 0.7823 0.3795  +0.98
Ni       0.8259 0.2035 0.6902  +0.98
Ni       0.8703 0.7153 0.7192  +0.98
Ni       0.5436 0.5482 0.4182  +0.97
Ni       0.0420 0.4506 0.5755  +0.96
Ni       0.0950 0.2602 0.2178  +0.98
Ni       0.7562 0.3939 0.7805  +0.99
Ni       0.0432 0.5671 0.2863  +0.97
Ni       0.0651 0.0660 0.3088  +0.96
Ni       0.2970 0.1717 0.8242  +0.98
Ni       0.5667 0.4971 0.1759  +0.98


The order that is called the lowest from here on, polymorph S8
ududduududdu in 100/010/001
By total energy a primitive cell, a run in another supercell lies below it, because the two supercells' parallel starts differ by more than its lead over that run. That can come from their k-meshes, or from a parallel start trapped in a higher state, which would flatter its supercell's orders, so this order may not be the lowest.

Heisenberg fit, E = −Σ J s·s′ over pairs of unit spins within 11.75 Å, polymorph S8: 58 orders, rms energy 11.229 meV, rms miss of an order that is left out 6.461 meV
pair   distance (Å)  pairs a cell  J (meV)         error (meV)
Ni–Ni  2.47–2.67     14            0.459           0.225
Ni–Ni  2.67–2.70     2             0.708           0.574
Ni–Ni  2.96–3.12     4             -1.879          0.404
Ni–Ni  3.60–3.70     2             -0.045          0.577
Ni–Ni  3.83–3.98     15            0.006           0.131
Ni–Ni  4.06–4.18     4             -0.309          0.446
Ni–Ni  4.28–4.45     16            0.598           0.190
Ni–Ni  4.54–4.74     22            -0.148          0.113
Ni–Ni  4.75–4.93     15            -0.190          0.193
Ni–Ni  4.95–5.11     5             not determined
Ni–Ni  5.18–5.33     9             not determined
Ni–Ni  5.38–5.58     6             not determined
Ni–Ni  5.59–5.78     6             not determined
Ni–Ni  5.81–5.98     7             not determined
Ni–Ni  6.05–6.23     39            0.038           0.057
Ni–Ni  6.25–6.41     17            not determined
Ni–Ni  6.46–6.66     18            not determined
Ni–Ni  6.67–6.83     11            not determined
Ni–Ni  6.91–7.11     17            not determined
Ni–Ni  7.15–7.34     19            not determined
Ni–Ni  7.37–7.56     10            not determined
Ni–Ni  7.57–7.76     15            not determined
Ni–Ni  7.77–7.96     28            not determined
Ni–Ni  7.98–8.18     27            not determined
Ni–Ni  8.20–8.40     34            not determined
Ni–Ni  8.42–8.59     15            not determined
Ni–Ni  8.62–8.82     30            not determined
Ni–Ni  8.83–9.02     17            not determined
Ni–Ni  9.03–9.23     35            not determined
Ni–Ni  9.24–9.43     35            not determined
Ni–Ni  9.45–9.64     32            not determined
Ni–Ni  9.68–9.88     17            not determined
Ni–Ni  9.89–10.09    37            not determined
Ni–Ni  10.09–10.28   41            not determined
Ni–Ni  10.31–10.50   33            not determined
Ni–Ni  10.51–10.70   33            not determined
Ni–Ni  10.71–10.91   48            not determined
Ni–Ni  10.92–11.12   15            not determined
Ni–Ni  11.12–11.32   37            not determined
Ni–Ni  11.32–11.52   28            not determined
Ni–Ni  11.52–11.71   48            not determined
Ni–Ni  11.73–11.75   6             not determined

